# A search for the first decomposition for F3-1: KH2Pb2AuO4

Its self-consistent runs, the preliminary ones and those for corrections included. Energies and band edges depend on the cutoff and k-points, and different programs and functionals share no zero
| Program | Functional | Cutoff (eV) | Cell | Å³/atom | k-points | Energy (eV) | Pressure (GPa) | Largest force (eV/Å) |
| --- | --- | --- | --- | --- | --- | --- | --- | --- |
| VASP | r2scan+rvv10 (spin) | 500 | Pb2O2 | 21.230 | 15 | −127.69111 |  | 0.1246 |
| VASP | r2scan+rvv10 | 600 | Pb2O2 | 19.864 | 9 | −127.71698 | 0.048 | 0.0000 |
| VASP | r2scan+rvv10 | 600 | Pb2O2 | 19.864 | 39 | −127.71954 | 0.023 | 0.0108 |
| VASP | r2scan+rvv10 (spin) | 500 | K4Pb4O8 | 17.769 | 14 | −323.57803 |  | 0.0906 |
| VASP | r2scan+rvv10 | 600 | K4Pb4O8 | 17.159 | 7 | −323.61507 | 0.102 | 0.0186 |
| VASP | r2scan+rvv10 | 600 | K4Pb4O8 | 17.159 | 42 | −323.62171 | 0.092 | 0.0214 |
| VASP | r2scan+rvv10 (spin) | 500 | K2H6Pb1O6 | 10.917 | 10 | −146.40908 |  | 0.1508 |
| VASP | r2scan+rvv10 | 600 | K2H6Pb1O6 | 10.611 | 6 | −146.45842 | −0.015 | 0.0266 |
| VASP | r2scan+rvv10 | 600 | K2H6Pb1O6 | 10.611 | 30 | −146.46009 | −0.145 | 0.0261 |
| VASP | r2scan+rvv10 | 600 | O1H2 | 650.000 | 1 | −15.06425 | −0.002 | 0.0013 |
| VASP | r2scan+rvv10 | 600 | O1H2 | 650.000 | 1 | −15.06426 | −0.002 | 0.0012 |
| VASP | r2scan+rvv10 (spin) | 500 | K4H4O4 | 13.625 | 14 | −87.06280 |  | 0.1967 |
| VASP | r2scan+rvv10 | 600 | K4H4O4 | 13.195 | 10 | −87.10709 | −0.009 | 0.0383 |
| VASP | r2scan+rvv10 | 600 | K4H4O4 | 13.195 | 39 | −87.10733 | −0.084 | 0.0370 |
| VASP | r2scan+rvv10 (spin) | 500 | K4Pb8O14 | 18.241 | 7 | −592.04523 |  | 0.1855 |
| VASP | r2scan+rvv10 | 600 | K4Pb8O14 | 17.626 | 6 | −592.14178 | −0.008 | 0.0056 |
| VASP | r2scan+rvv10 | 600 | K4Pb8O14 | 17.626 | 28 | −592.14136 | −0.049 | 0.0099 |
| VASP | r2scan+rvv10 (spin) | 500 | K4H12O8 | 10.525 | 11 | −151.63287 |  | 0.1219 |
| VASP | r2scan+rvv10 | 600 | K4H12O8 | 9.944 | 8 | −151.75786 | 0.001 | 0.0103 |
| VASP | r2scan+rvv10 | 600 | K4H12O8 | 9.944 | 32 | −151.75839 | −0.102 | 0.0094 |
| VASP | r2scan+rvv10 (spin) | 500 | K8Pb12O28 | 15.917 | 5 | −955.35296 |  | 0.1597 |
| VASP | r2scan+rvv10 | 600 | K8Pb12O28 | 15.473 | 4 | −955.46582 | 0.044 | 0.0145 |
| VASP | r2scan+rvv10 | 600 | K8Pb12O28 | 15.473 | 12 | −955.48476 | 0.047 | 0.0145 |
